# Thermal expansion and heat capacity: Rb9Ca5Sn4H27, polymorph S2

The nominal charges in Rb9Ca5Sn4H27 are Rb +1, Ca +2, Sn +2 and H -1.

Thermal expansion and heat capacity of polymorph S2, from harmonic phonons in the learned potential
| At 300 K | Value | Error bar | The bar covers |
| --- | --- | --- | --- |
| Volume expansion, first order (10⁻⁶/K) | 104.4 | ±13.0 | supercell, mesh and strain; the two theories |
| Volume expansion, quasi-harmonic over volume (10⁻⁶/K) | 117.5 | ±16.6 | the two theories; the fit's range |
| Grüneisen parameter, αBV/Cv | 1.16 | ±0.14 | supercell, mesh and strain; the two theories |
| Cp (J/(K mol of atoms)) | 16.74 | ±0.16 | supercell, mesh and strain; the expansion's bar |
| Vibrational entropy (J/(K mol of atoms)) | 23.67 | ±0.03 | supercell, mesh and strain |
| Static bulk modulus (GPa) | 15.5 | ±0.1 | supercell, mesh and strain |
| Bulk modulus, quasi-harmonic over volume (GPa) | 13.1 | ±0.7 | the fit's range |
| Cp (J/(g K)) | 0.512 | ±0.005 | supercell, mesh and strain; the expansion's bar |
| Debye temperature of the hot limit, from the mean square frequency (K) | 1546 | not calculated | nothing |

Linear expansion of S2 at 300 K, to first order (10⁻⁶/K)
| Run | Along a | Along b | Along c | Least principal value | Middle | Greatest |
| --- | --- | --- | --- | --- | --- | --- |
| Main | 46.7 | 11.2 | 39.0 | 7.4 | 32.4 | 64.7 |
| Repeated with other settings | 43.8 | 11.7 | 42.9 | 7.3 | 41.1 | 55.8 |

Against temperature
| T (K) | Volume expansion, first order (10⁻⁶/K) | Volume expansion, quasi-harmonic over volume (10⁻⁶/K) | Cp, first order (J/(g K)) | Bulk modulus, quasi-harmonic over volume (GPa) |
| --- | --- | --- | --- | --- |
| 100 | 69.8 | 74.7 | 0.287 | 14.1 |
| 200 | 91.1 | 100.0 | 0.410 | 13.7 |
| 300 | 104.4 | 117.5 | 0.512 | 13.1 |
| 400 | 113.0 | 130.4 | 0.590 | 12.6 |

Sources of the error bar on the first-order volume expansion of S2, added in quadrature
| Source | Arithmetic | Change (10⁻⁶/K) |
| --- | --- | --- |
| supercell, mesh and strain | 104.19 − 104.43 | −0.24 |
| the two theories | 117.47 − 104.43 | 13.04 |

Limits and warnings
No bar covers anharmonicity beyond the quasi-harmonic level or the functional's error.
In S2 74% of the rms force at 100 K isn't harmonic, so its values at that temperature and above are rough.
No separate long-range electric term is added to the phonons, so the splitting of longitudinal from transverse optical modes is missing at Γ and rough near it.
Values above room temperature assume that the phase survives.

Wall time and hardware
The relaxation and the phonons at rest, under strain and at each volume, with their tests, in the learned potential, for S2 (45 atoms in the cell): 21 s on one H100 and 20 CPU cores, both shared with up to five other calculations.


The route over volume fits a parabola to the phonons' free energy and entropy. On the same volumes, other polynomials give:
| T (K) | Fit | Volume expansion (10⁻⁶/K) | Bulk modulus (GPa) |
| --- | --- | --- | --- |
| 400 | Parabola, as above | 130.4 | 12.6 |
| 400 | Cubic | 160.6 | 10.4 |
| 400 | Quartic | 192.4 | 8.5 |
So these quasi-harmonic values hang on the fit's order, which no bar covers. The higher orders also follow the noise more, so they
  don't replace the parabola's.